# Local structure and the atoms' vibrations: Sr4Cu8Si5Se3O24, polymorph S8

The nominal charges in Sr4Cu8Si5Se3O24 are Sr +2, Cu +1, Si +4, Se +4 and O -2.

Local structure and the atoms' vibrations of polymorph S8: near contacts, from the learned potential's harmonic phonons
| Pair | Contacts in the primitive cell | Mean length (Å) | Static variance (Å²) | Thermal σ² at 20 K (Å²) | At 300 K | Range of lengths (Å) | Range of σ² at 300 K |
| --- | --- | --- | --- | --- | --- | --- | --- |
| Si–O | 20 | 1.625 | 0.0006 | 0.0018 | 0.0019 | 1.582 to 1.670 | 0.0017 to 0.0021 |
| Cu–O | 16 | 1.881 | 0.0014 | 0.0026 | 0.0035 | 1.791 to 1.928 | 0.0023 to 0.0046 |
| Se–O | 9 | 1.703 | 0.0002 | 0.0017 | 0.0018 | 1.684 to 1.726 | 0.0017 to 0.0021 |
| Sr–O | 29 | 2.647 | 0.0259 | 0.0051 | 0.0157 | 2.381 to 3.025 | 0.0053 to 0.0542 |
| Sr–Cu | 1 | 2.951 | 0.0000 | 0.0029 | 0.0094 | 2.951 to 2.951 | 0.0094 to 0.0094 |

The atoms' vibrations in S8, where β is the reduced partition function ratio for a nominal isotope one unit heavier than the element's mean mass
| Element | Kinetic energy at 300 K (meV) | Mean force constant (N/m) | 1000 ln β per mass unit at 300 K | At 600 K |
| --- | --- | --- | --- | --- |
| O | 58.08 | 297 | 43.92 | 12.58 |
| Si | 65.77 | 756 | 35.90 | 10.53 |
| Cu | 41.63 | 155 | 1.71 | 0.45 |
| Se | 46.57 | 561 | 3.77 | 1.04 |
| Sr | 40.28 | 107 | 0.65 | 0.17 |

Limits and warnings
The motion is harmonic, so the peaks are symmetric. These values have no error bar of their own.
With the force constants interpolated between the supercell's own wave vectors, S8 has imaginary modes down to 0.13i THz, which are left out of any sum that meets them. At q = (0, 0, −1/7) in the conventional cell's reciprocal axes, interpolation gives 0.13i THz, and a supercell that holds that wave vector gives 0.24 THz. So that mode is an artefact of the interpolation.
For Sr in S8 44% of the rms force isn't harmonic at 600 K, so that element's motion is rough from there.
No separate long-range electric term is added to the phonons, so the splitting of longitudinal from transverse optical modes is missing at Γ and rough near it.
The Sr–O shell has no clear end, as the next distance after 3.025 Å is 3.220 Å.
The list of Sr–Cu contacts stops at a gap after 2.951 Å. The next, at 3.323 Å, is still a close one, so the count doesn't give the coordination number.

Wall time and hardware
The phonons, the pair distributions and the neutron spectra together, in the learned potential, for S8 (44 atoms in the cell): 89 s on one H100 and 20 CPU cores, both shared with up to five other calculations.
